# The linear electro-optic effect: Ba5Mg4Br18, polymorph S1

The nominal charges in Ba5Mg4Br18 are Ba +2, Mg +2 and Br -1.

The modes are from r²SCAN+rVV10, and the response to a field from r²SCAN, in our DFT code.

A field changes the inverse of ε∞ by r times the field, which is the linear electro-optic effect. In a field too fast for the crystal to change its shape, r has two parts. The electrons' is −4d/n⁴ along a principal axis, from the second-harmonic tensor d that was calculated with the piezoelectricity. In pm/V, with the light's pairs xx, yy, zz, yz, xz and xy as rows and the field along x, y and z as columns, it is:

```
 0.039  -0.087   0.054
 0.063   0.115  -0.188
-0.044   0.071   0.165
 0.026  -0.186   0.070
 0.055   0.027  -0.043
-0.088   0.061   0.028
```

The ions' part comes from modes that both carry a dipole p and have a Raman tensor R. A field E moves the mode by p·E/ω², which changes ε∞ by 4πR/V times that. The dipoles and tensors are those calculated for the infrared and Raman spectra. Each mode gives the following to r₄₂, the largest entry of the whole, and to its own largest entry, in pm/V:

| cm⁻¹ | Symmetry | Size of p (e/√amu) | Size of R (Å²/√amu) | To r₄₂ | Its largest |
| --- | --- | --- | --- | --- | --- |
| 26.6 | A | 0.0833 | 0.152 | -0.2299 | 0.2825 |
| 31.2 | A | 0.0340 | 0.130 | -0.0056 | 0.1016 |
| 34.3 | A | 0.0483 | 0.110 | -0.0558 | 0.1116 |
| 39.2 | A | 0.0792 | 0.125 | -0.0032 | 0.1517 |
| 41.7 | A | 0.0984 | 0.169 | 0.0006 | 0.2291 |
| 45.6 | A | 0.1574 | 0.173 | -0.0302 | 0.2543 |
| 47.4 | A | 0.1589 | 0.246 | -0.1239 | 0.2940 |
| 48.4 | A | 0.0315 | 0.223 | -0.0014 | 0.0798 |
| 52.4 | A | 0.0912 | 0.208 | -0.0667 | 0.1204 |
| 54.8 | A | 0.1603 | 0.245 | -0.0204 | 0.2099 |
| 56.4 | A | 0.0632 | 0.330 | 0.0055 | 0.1668 |
| 56.8 | A | 0.1035 | 0.121 | 0.0149 | 0.0841 |
| 58.9 | A | 0.1270 | 0.219 | -0.0122 | 0.1383 |
| 60.9 | A | 0.1037 | 0.225 | -0.0116 | 0.1253 |
| 63.4 | A | 0.1102 | 0.279 | 0.0038 | 0.1206 |
| 64.7 | A | 0.2221 | 0.123 | -0.0108 | 0.0947 |
| 67.0 | A | 0.1224 | 0.194 | 0.0522 | 0.1120 |
| 67.8 | A | 0.0907 | 0.262 | 0.0016 | 0.1144 |
| 69.8 | A | 0.1100 | 0.272 | -0.0077 | 0.1303 |
| 72.2 | A | 0.0297 | 0.217 | -0.0098 | 0.0165 |
| 73.3 | A | 0.0981 | 0.295 | -0.0205 | 0.1083 |
| 74.9 | A | 0.1701 | 0.245 | -0.0135 | 0.0993 |
| 75.3 | A | 0.1840 | 0.235 | 0.0250 | 0.1818 |
| 79.7 | A | 0.1643 | 0.226 | -0.0213 | 0.1151 |
| 81.3 | A | 0.1049 | 0.268 | -0.0224 | 0.0868 |
| 82.2 | A | 0.1283 | 0.383 | 0.0162 | 0.1404 |
| 83.9 | A | 0.1205 | 0.163 | -0.0094 | 0.0737 |
| 84.8 | A | 0.1262 | 0.269 | 0.0463 | 0.0520 |
| 87.7 | A | 0.0941 | 0.163 | -0.0161 | 0.0480 |
| 88.3 | A | 0.1286 | 0.186 | -0.0255 | 0.0618 |
| 89.8 | A | 0.0559 | 0.179 | -0.0098 | 0.0213 |
| 90.3 | A | 0.1779 | 0.195 | -0.0014 | 0.0666 |
| 92.4 | A | 0.2445 | 0.381 | -0.1073 | 0.1368 |
| 92.9 | A | 0.2423 | 0.194 | -0.0940 | 0.1172 |
| 94.7 | A | 0.1672 | 0.202 | 0.0043 | 0.0802 |
| 95.8 | A | 0.1000 | 0.180 | -0.0104 | 0.0500 |
| 96.8 | A | 0.0955 | 0.261 | 0.0083 | 0.0437 |
| 97.9 | A | 0.0955 | 0.302 | 0.0003 | 0.0907 |
| 98.9 | A | 0.1889 | 0.177 | -0.0012 | 0.0441 |
| 101.0 | A | 0.0910 | 0.370 | -0.0284 | 0.0502 |
| 103.2 | A | 0.2134 | 0.421 | -0.0540 | 0.1845 |
| 104.8 | A | 0.1143 | 0.256 | 0.0158 | 0.0348 |
| 105.6 | A | 0.1759 | 0.327 | -0.0770 | 0.1242 |
| 107.5 | A | 0.0637 | 0.244 | -0.0183 | 0.0225 |
| 109.8 | A | 0.2968 | 0.339 | 0.1678 | 0.1678 |
| 110.0 | A | 0.1598 | 0.369 | -0.0253 | 0.0825 |
| 114.1 | A | 0.1678 | 0.200 | -0.0033 | 0.0361 |
| 115.7 | A | 0.1811 | 0.131 | -0.0001 | 0.0301 |
| 118.9 | A | 0.0775 | 0.367 | 0.0178 | 0.0329 |
| 122.2 | A | 0.1534 | 0.377 | 0.0017 | 0.0600 |
| 122.6 | A | 0.1737 | 0.381 | -0.0174 | 0.0748 |
| 123.5 | A | 0.3218 | 0.436 | 0.0266 | 0.1746 |
| 123.7 | A | 0.1796 | 0.373 | -0.0366 | 0.0688 |
| 126.6 | A | 0.1240 | 0.462 | 0.0034 | 0.1049 |
| 128.0 | A | 0.0337 | 0.411 | -0.0003 | 0.0186 |
| 128.6 | A | 0.2339 | 0.466 | -0.0012 | 0.1713 |
| 129.3 | A | 0.0635 | 0.172 | 0.0001 | 0.0187 |
| 132.3 | A | 0.2600 | 0.480 | 0.0759 | 0.1429 |
| 134.1 | A | 0.2970 | 0.660 | 0.0087 | 0.1784 |
| 135.3 | A | 0.2634 | 0.375 | -0.0341 | 0.1529 |
| 138.2 | A | 0.1286 | 0.260 | -0.0063 | 0.0400 |
| 143.8 | A | 0.1820 | 0.666 | -0.0663 | 0.0666 |
| 144.9 | A | 0.1631 | 1.038 | -0.0040 | 0.1739 |
| 146.7 | A | 0.1917 | 1.043 | 0.0114 | 0.1494 |
| 151.5 | A | 0.0323 | 0.668 | -0.0012 | 0.0111 |
| 165.5 | A | 0.1343 | 0.559 | -0.0049 | 0.0423 |
| 171.0 | A | 0.4912 | 0.440 | -0.0110 | 0.2083 |
| 189.9 | A | 0.3146 | 0.427 | -0.0180 | 0.0539 |
| 204.4 | A | 0.5764 | 0.180 | -0.0037 | 0.0544 |
| 210.8 | A | 0.4343 | 0.119 | -0.0056 | 0.0228 |
| 225.1 | A | 0.4607 | 0.169 | -0.0267 | 0.0277 |
| 237.1 | A | 0.5294 | 0.176 | -0.0055 | 0.0232 |
| 239.1 | A | 0.4805 | 0.172 | -0.0050 | 0.0255 |
| 255.9 | A | 0.5185 | 0.430 | 0.0022 | 0.0904 |
| 263.4 | A | 0.3876 | 0.334 | -0.0133 | 0.0343 |
| 277.6 | A | 0.4020 | 0.380 | -0.0005 | 0.0501 |
| 282.2 | A | 0.4236 | 0.287 | -0.0030 | 0.0308 |
| 288.2 | A | 0.4111 | 0.369 | -0.0030 | 0.0497 |

Together with the electrons' part, the tensor at zero strain is:

```
 0.584  -0.480   0.120
-0.204  -0.194  -0.440
-0.655  -0.494   1.069
-0.099  -1.092   0.362
 0.233   0.218  -0.266
-0.348   0.013  -0.001
```

So r₄₂ is -0.186 from the electrons plus -0.906 from the ions, or -1.092 pm/V. The estimate for d gives an error under 0.001, an error of 0.0335 Å² in each atom's Raman slopes 0.020, the tests of the frequencies 0.004 and the error of ε∞ 0.001, which is 0.021 in quadrature. A slow field also strains the crystal, which adds a part that isn't included. The light's frequency is taken as zero.

The error bars are numerical, and rounded up. They leave out the functional's own error, which is usually the larger, and all effects of temperature.
